# A search for the first reaction for S2: Zr5Po4F12

Its self-consistent runs, the preliminary ones and those for corrections included. Energies and band edges depend on the program, functional, cutoff and k-points. VASP's pressures are less well converged than its energies
| Program | Functional | Cutoff (eV) | Cell | Å³/atom | k-points | Energy (eV) | Pressure (GPa) | Largest force (eV/Å) |
| --- | --- | --- | --- | --- | --- | --- | --- | --- |
| VASP | r2scan+rvv10 (spin) | 500 | Zr4F16 | 12.027 | 11 | −224.07133 |  | 0.0439 |
| VASP | r2scan+rvv10 | 600 | Zr4F16 | 11.858 | 6 | −224.08646 | −0.092 | 0.0165 |
| VASP | r2scan+rvv10 | 600 | Zr4F16 | 11.858 | 32 | −224.08628 | −0.094 | 0.0166 |
| VASP | r2scan+rvv10 (spin) | 500 | Zr1Po2 | 33.777 | 12 | −144.16576 |  | 0.0317 |
| VASP | r2scan+rvv10 | 600 | Zr1Po2 | 33.098 | 13 | −144.24980 | −0.021 | 0.0007 |
| VASP | r2scan+rvv10 (spin) | 500 | Zr1Po2 | 33.098 | 38 | −144.20401 |  | 0.0069 |
| VASP | r2scan+rvv10 | 500 | Zr1Po2 | 33.098 | 38 | −144.20401 |  | 0.0062 |
| VASP | r2scan+rvv10 | 600 | Zr1Po2 | 33.098 | 147 | −144.23696 | 0.163 | 0.0034 |
| VASP | r2scan+rvv10 (spin) | 500 | F4 | 16.223 | 26 | −11.47967 |  | 0.2208 |
| VASP | r2scan+rvv10 | 600 | F4 | 12.837 | 18 | −11.53377 | −0.118 | 0.0324 |
| VASP | r2scan+rvv10 | 600 | F4 | 12.972 | 21 | −11.53539 | −0.005 | 0.0042 |
| VASP | r2scan+rvv10 | 600 | F4 | 12.972 | 105 | −11.53543 | −0.077 | 0.0054 |
| VASP | r2scan+rvv10 (spin) | 500 | Si1F4 | 17.475 | 8 | −36.79528 |  | 0.0254 |
| VASP | r2scan+rvv10 | 600 | Si1F4 | 14.423 | 7 | −36.85675 | 0.020 | 0.0043 |
| VASP | r2scan+rvv10 | 600 | Si1F4 | 14.460 | 8 | −36.85615 | −0.001 | 0.0003 |
| VASP | r2scan+rvv10 | 600 | Si1F4 | 14.460 | 20 | −36.85609 | −0.088 | 0.0003 |
| VASP | r2scan+rvv10 (spin) | 500 | Si1F4 | 15.290 | 12 | −31.12809 |  | 12.4136 |
| VASP | r2scan+rvv10 | 600 | Si1F4 | 10.222 | 9 | −36.10353 | 0.004 | 0.0010 |
| VASP | r2scan+rvv10 | 600 | Si1F4 | 10.200 | 12 | −36.10365 | 0.014 | 0.0003 |
| VASP | r2scan+rvv10 | 600 | Si1F4 | 10.200 | 48 | −36.10407 | 0.003 | 0.0017 |
| VASP | r2scan+rvv10 (spin) | 500 | Zr2Po10 | 38.340 | 6 | −640.82433 |  | 0.6546 |
| VASP | r2scan+rvv10 | 600 | Zr2Po10 | 37.220 | 9 | −641.42479 | 0.020 | 0.0151 |
| VASP | r2scan+rvv10 | 600 | Zr2Po10 | 37.220 | 34 | −641.60981 | −0.069 | 0.0861 |
| VASP | r2scan+rvv10 (spin) | 500 | Po8Zr2 | 37.850 | 6 | −523.46069 |  | 0.2421 |
| VASP | r2scan+rvv10 | 600 | Po8Zr2 | 34.596 | 6 | −523.79710 | −0.002 | 0.0219 |
| VASP | r2scan+rvv10 | 600 | Po8Zr2 | 34.596 | 24 | −523.87002 | −0.030 | 0.0475 |
| VASP | r2scan+rvv10 (spin) | 500 | Zr8Po8F64 | 14.376 | 4 | −1096.92659 |  | 1.0253 |
| VASP | r2scan+rvv10 | 600 | Zr8Po8F64 | 12.910 | 3 | −1101.62920 | −0.055 | 0.0695 |
| VASP | r2scan+rvv10 | 600 | Zr8Po8F64 | 12.911 | 3 | −1101.64576 | 0.003 | 0.0215 |
| VASP | r2scan+rvv10 | 600 | Zr8Po8F64 | 12.911 | 10 | −1101.65404 | 0.027 | 0.0220 |
| VASP | r2scan+rvv10 (spin) | 500 | Zr2Po6 | 34.683 | 8 | −405.79251 |  | 0.8354 |
| VASP | r2scan+rvv10 | 600 | Zr2Po6 | 32.297 | 14 | −406.23705 | 0.005 | 0.0249 |
| VASP | r2scan+rvv10 | 600 | Zr2Po6 | 32.297 | 56 | −406.16146 | 0.019 | 0.1702 |
| VASP | r2scan+rvv10 | 600 | Zr2Po6 | 32.398 | 56 | −406.17426 | −0.063 | 0.0186 |
| VASP | r2scan+rvv10 (spin) | 500 | Zr2Si2Po8 | 33.567 | 9 | −540.33790 |  | 1.2113 |
| VASP | r2scan+rvv10 | 600 | Zr2Si2Po8 | 31.535 | 9 | −540.79052 | −0.029 | 0.0248 |
| VASP | r2scan+rvv10 | 600 | Zr2Si2Po8 | 31.535 | 26 | −540.81190 | −0.048 | 0.0352 |
| VASP | r2scan+rvv10 | 600 | Zr2Si2Po8 | 31.535 | 20 | −540.81171 | −0.037 | 0.0345 |
| VASP | r2scan+rvv10 (spin) | 500 | Si2Po2Zr2 | 23.995 | 9 | −187.90518 |  | 0.8908 |
| VASP | r2scan+rvv10 | 600 | Si2Po2Zr2 | 23.777 | 12 | −188.02477 | 0.128 | 0.0096 |
| VASP | r2scan+rvv10 | 600 | Si2Po2Zr2 | 23.777 | 24 | −188.03294 | 0.104 | 0.0431 |
| VASP | r2scan+rvv10 (spin) | 500 | Si2Po2Zr2 | 23.777 | 30 | −187.99031 |  | 0.0639 |
| VASP | r2scan+rvv10 | 500 | Si2Po2Zr2 | 23.777 | 30 | −187.99031 |  | 0.0691 |
| VASP | r2scan+rvv10 | 600 | Si2Po2Zr2 | 23.777 | 45 | −188.05243 | 0.075 | 0.0697 |
